# The linear electro-optic effect: Mg5Zn8Sn5O4F28, polymorph F1

The nominal charges in Mg5Zn8Sn5O4F28 are Mg +2, Zn +2, Sn +2, O -2 and F -1.

The state of this polymorph that was run is F1-1.

The modes are from r²SCAN+rVV10, and the response to a field from r²SCAN, in our DFT code.

A field changes the inverse of ε∞ by r times the field, which is the linear electro-optic effect. In a field too fast for the crystal to change its shape, r has two parts. The electrons' is −4d/n⁴ along a principal axis, from the second-harmonic tensor d that was calculated with the piezoelectricity. In pm/V, with the light's pairs xx, yy, zz, yz, xz and xy as rows and the field along x, y and z as columns, it is:

```
 0.456  -0.179  -0.130
 0.115  -0.306   0.078
-0.121   0.294  -0.043
 0.023   0.098   0.314
-0.121   0.015  -0.128
-0.176   0.115   0.025
```

The ions' part comes from modes that both carry a dipole p and have a Raman tensor R. A field E moves the mode by p·E/ω², which changes ε∞ by 4πR/V times that. The dipoles and tensors are those calculated for the infrared and Raman spectra. Each mode gives the following to r₂₂, the largest entry of the whole, and to its own largest entry, in pm/V:

| cm⁻¹ | Symmetry | Size of p (e/√amu) | Size of R (Å²/√amu) | To r₂₂ | Its largest |
| --- | --- | --- | --- | --- | --- |
| 42.7 | A | 0.1140 | 0.315 | -0.0151 | 0.7969 |
| 50.8 | A | 0.2015 | 0.276 | 0.0411 | 0.6660 |
| 52.7 | A | 0.0512 | 0.288 | 0.0580 | 0.1315 |
| 56.5 | A | 0.0567 | 0.418 | -0.0151 | 0.2926 |
| 61.2 | A | 0.0983 | 0.322 | -0.0566 | 0.3080 |
| 62.8 | A | 0.1197 | 0.362 | -0.2170 | 0.3418 |
| 67.7 | A | 0.1063 | 0.398 | 0.0009 | 0.2444 |
| 73.2 | A | 0.1687 | 0.433 | -0.2195 | 0.5024 |
| 76.0 | A | 0.1390 | 0.399 | 0.1556 | 0.2979 |
| 77.5 | A | 0.1281 | 0.260 | 0.0277 | 0.1851 |
| 82.0 | A | 0.0765 | 0.275 | -0.0546 | 0.0937 |
| 83.4 | A | 0.2213 | 0.338 | -0.0894 | 0.2546 |
| 84.6 | A | 0.2064 | 0.235 | -0.0148 | 0.2122 |
| 90.1 | A | 0.2779 | 0.235 | 0.0234 | 0.2348 |
| 93.1 | A | 0.0481 | 0.271 | 0.0072 | 0.0453 |
| 93.5 | A | 0.1744 | 0.420 | -0.0215 | 0.2253 |
| 98.9 | A | 0.1617 | 0.383 | -0.0065 | 0.2043 |
| 101.5 | A | 0.1634 | 0.242 | 0.0196 | 0.1680 |
| 106.8 | A | 0.2849 | 0.376 | 0.0964 | 0.2649 |
| 109.5 | A | 0.3074 | 0.292 | -0.0616 | 0.2266 |
| 114.1 | A | 0.2191 | 0.111 | 0.0380 | 0.0534 |
| 115.8 | A | 0.2318 | 0.602 | -0.2036 | 0.4439 |
| 116.3 | A | 0.1131 | 0.474 | -0.0180 | 0.1074 |
| 120.8 | A | 0.2049 | 0.617 | -0.3471 | 0.3471 |
| 121.9 | A | 0.2492 | 0.807 | 0.0566 | 0.4363 |
| 123.6 | A | 0.0959 | 0.606 | 0.0989 | 0.0989 |
| 128.1 | A | 0.0784 | 0.475 | -0.0264 | 0.0737 |
| 129.8 | A | 0.3563 | 0.354 | 0.0043 | 0.2850 |
| 132.4 | A | 0.0795 | 0.275 | -0.0206 | 0.0457 |
| 135.8 | A | 0.3296 | 0.195 | -0.1307 | 0.1307 |
| 136.5 | A | 0.2340 | 0.373 | 0.0017 | 0.1615 |
| 138.3 | A | 0.3527 | 0.181 | 0.0028 | 0.1174 |
| 140.7 | A | 0.3512 | 0.372 | 0.1130 | 0.2796 |
| 142.5 | A | 0.0890 | 0.425 | 0.0374 | 0.0440 |
| 144.9 | A | 0.1268 | 0.291 | 0.0053 | 0.0717 |
| 147.8 | A | 0.4610 | 0.225 | -0.0464 | 0.1417 |
| 151.5 | A | 0.1474 | 0.309 | 0.0082 | 0.0439 |
| 152.9 | A | 0.1157 | 0.309 | -0.0082 | 0.0338 |
| 154.8 | A | 0.4043 | 0.306 | -0.0897 | 0.1615 |
| 159.6 | A | 0.1906 | 0.582 | 0.0523 | 0.1636 |
| 160.1 | A | 0.3594 | 0.181 | 0.0178 | 0.0764 |
| 162.5 | A | 0.2151 | 0.328 | 0.0187 | 0.0705 |
| 163.1 | A | 0.2976 | 0.217 | 0.0353 | 0.0548 |
| 165.0 | A | 0.3439 | 0.483 | 0.0707 | 0.2089 |
| 169.5 | A | 0.3252 | 0.342 | -0.1057 | 0.1392 |
| 170.9 | A | 0.2140 | 0.244 | -0.0037 | 0.0778 |
| 172.4 | A | 0.1325 | 0.348 | 0.0405 | 0.0537 |
| 175.2 | A | 0.3939 | 0.406 | -0.2321 | 0.2321 |
| 176.0 | A | 0.3082 | 0.173 | -0.0001 | 0.0652 |
| 179.7 | A | 0.5080 | 0.420 | -0.0512 | 0.1739 |
| 183.4 | A | 0.2443 | 0.814 | 0.0091 | 0.2528 |
| 185.6 | A | 0.2106 | 0.357 | -0.0082 | 0.0806 |
| 187.0 | A | 0.2941 | 0.116 | 0.0026 | 0.0421 |
| 188.9 | A | 0.1623 | 0.726 | -0.1233 | 0.1233 |
| 190.0 | A | 0.2487 | 0.132 | 0.0249 | 0.0249 |
| 197.3 | A | 0.2115 | 0.287 | 0.0281 | 0.0510 |
| 199.3 | A | 0.3425 | 0.456 | 0.0231 | 0.1303 |
| 200.7 | A | 0.1645 | 0.269 | 0.0053 | 0.0394 |
| 201.7 | A | 0.2890 | 0.641 | -0.1513 | 0.1513 |
| 204.9 | A | 0.4035 | 0.316 | 0.0058 | 0.1012 |
| 206.4 | A | 0.2352 | 0.306 | 0.0022 | 0.0530 |
| 210.1 | A | 0.4111 | 0.727 | -0.0453 | 0.2259 |
| 211.1 | A | 0.0687 | 0.298 | 0.0018 | 0.0212 |
| 217.6 | A | 0.5887 | 0.677 | 0.0867 | 0.3261 |
| 221.5 | A | 0.2574 | 0.269 | 0.0130 | 0.0394 |
| 223.2 | A | 0.3352 | 0.576 | -0.0331 | 0.1195 |
| 225.3 | A | 0.0918 | 0.485 | 0.0328 | 0.0328 |
| 227.0 | A | 0.2807 | 0.683 | -0.0071 | 0.1340 |
| 229.7 | A | 0.1289 | 0.373 | 0.0375 | 0.0375 |
| 234.6 | A | 0.1527 | 0.332 | 0.0044 | 0.0300 |
| 239.3 | A | 0.2956 | 0.231 | 0.0027 | 0.0395 |
| 242.6 | A | 0.3373 | 0.183 | -0.0021 | 0.0224 |
| 244.4 | A | 0.3056 | 0.130 | 0.0219 | 0.0219 |
| 245.5 | A | 0.1384 | 0.314 | -0.0039 | 0.0311 |
| 246.4 | A | 0.1162 | 0.549 | 0.0140 | 0.0418 |
| 248.6 | A | 0.3535 | 0.483 | 0.0053 | 0.1275 |
| 253.9 | A | 0.2759 | 0.349 | -0.0046 | 0.0434 |
| 258.2 | A | 0.1526 | 0.360 | 0.0324 | 0.0324 |
| 261.0 | A | 0.0416 | 0.135 | -0.0001 | 0.0029 |
| 263.5 | A | 0.2316 | 0.855 | -0.0134 | 0.1121 |
| 265.8 | A | 0.4494 | 0.334 | -0.0013 | 0.0777 |
| 271.9 | A | 0.3813 | 0.362 | 0.0286 | 0.0592 |
| 274.6 | A | 0.3831 | 0.467 | -0.0699 | 0.0933 |
| 277.9 | A | 0.3217 | 0.860 | -0.0972 | 0.1032 |
| 283.1 | A | 0.3968 | 0.333 | 0.0070 | 0.0666 |
| 285.7 | A | 0.3167 | 0.374 | -0.0097 | 0.0669 |
| 288.0 | A | 0.4063 | 0.393 | -0.0435 | 0.0618 |
| 288.6 | A | 0.6159 | 0.297 | 0.0109 | 0.0641 |
| 292.1 | A | 0.2990 | 0.387 | -0.0004 | 0.0537 |
| 298.3 | A | 0.4705 | 0.300 | -0.0041 | 0.0685 |
| 303.0 | A | 0.5235 | 0.400 | 0.0396 | 0.0987 |
| 307.7 | A | 0.3030 | 0.249 | -0.0077 | 0.0260 |
| 310.5 | A | 0.3529 | 0.291 | -0.0197 | 0.0470 |
| 311.6 | A | 0.2822 | 0.203 | -0.0010 | 0.0193 |
| 314.6 | A | 0.3353 | 0.327 | 0.0001 | 0.0570 |
| 317.8 | A | 0.1066 | 0.483 | -0.0150 | 0.0197 |
| 319.4 | A | 0.2723 | 0.458 | -0.0315 | 0.0487 |
| 326.5 | A | 0.3954 | 0.528 | 0.0006 | 0.0814 |
| 328.8 | A | 0.1389 | 0.316 | 0.0031 | 0.0190 |
| 334.7 | A | 0.3483 | 0.408 | 0.0299 | 0.0405 |
| 339.1 | A | 0.3479 | 0.474 | -0.0015 | 0.0460 |
| 342.3 | A | 0.1855 | 0.546 | 0.0118 | 0.0263 |
| 350.9 | A | 0.5181 | 0.798 | 0.0470 | 0.1126 |
| 352.4 | A | 0.3027 | 0.685 | -0.0307 | 0.0582 |
| 361.9 | A | 0.6524 | 0.471 | 0.0014 | 0.0769 |
| 362.4 | A | 0.1808 | 0.679 | -0.0118 | 0.0267 |
| 365.5 | A | 0.3017 | 0.556 | 0.0006 | 0.0500 |
| 371.2 | A | 0.3685 | 0.477 | 0.0006 | 0.0594 |
| 376.8 | A | 0.6415 | 0.321 | -0.0022 | 0.0611 |
| 382.4 | A | 0.2860 | 0.614 | -0.0090 | 0.0488 |
| 386.1 | A | 0.2957 | 0.798 | -0.0214 | 0.0633 |
| 395.0 | A | 0.3963 | 0.385 | 0.0127 | 0.0423 |
| 396.8 | A | 0.1842 | 0.330 | -0.0081 | 0.0081 |
| 397.1 | A | 0.4248 | 0.422 | 0.0295 | 0.0470 |
| 403.5 | A | 0.2375 | 0.719 | -0.0520 | 0.0520 |
| 405.6 | A | 0.2560 | 0.429 | -0.0009 | 0.0333 |
| 409.9 | A | 0.7354 | 0.394 | -0.0897 | 0.0897 |
| 414.1 | A | 0.1561 | 0.380 | -0.0060 | 0.0095 |
| 421.6 | A | 0.4823 | 0.253 | -0.0207 | 0.0207 |
| 427.8 | A | 0.3850 | 0.371 | 0.0097 | 0.0293 |
| 430.6 | A | 0.6048 | 0.408 | 0.0009 | 0.0692 |
| 435.3 | A | 0.3330 | 0.178 | 0.0055 | 0.0126 |
| 437.1 | A | 0.5329 | 0.632 | -0.0873 | 0.0873 |
| 438.5 | A | 0.6345 | 0.283 | 0.0380 | 0.0380 |
| 444.4 | A | 0.5766 | 0.355 | -0.0352 | 0.0352 |
| 447.4 | A | 0.3322 | 0.569 | -0.0218 | 0.0311 |
| 452.5 | A | 0.4624 | 0.615 | -0.0743 | 0.0743 |
| 458.1 | A | 0.2842 | 1.072 | -0.0255 | 0.0396 |
| 461.9 | A | 0.5366 | 0.656 | -0.0015 | 0.0582 |
| 465.3 | A | 0.1405 | 0.987 | -0.0020 | 0.0271 |
| 468.3 | A | 0.6271 | 0.536 | -0.0023 | 0.0525 |
| 472.9 | A | 0.4430 | 0.788 | -0.0030 | 0.0447 |
| 484.3 | A | 0.2154 | 0.768 | -0.0019 | 0.0294 |
| 496.6 | A | 0.2027 | 0.463 | 0.0017 | 0.0117 |
| 502.0 | A | 0.6889 | 0.314 | 0.0192 | 0.0255 |
| 505.7 | A | 0.3621 | 1.597 | -0.0228 | 0.0754 |
| 507.1 | A | 0.5107 | 0.861 | -0.0170 | 0.0554 |
| 508.3 | A | 0.3413 | 1.042 | 0.0043 | 0.0522 |
| 517.8 | A | 0.4298 | 0.760 | 0.0403 | 0.0492 |
| 521.4 | A | 0.3503 | 1.460 | 0.0101 | 0.0729 |
| 528.7 | A | 0.2889 | 0.429 | -0.0125 | 0.0151 |
| 530.5 | A | 0.2710 | 0.865 | -0.0027 | 0.0334 |
| 533.8 | A | 0.6351 | 0.603 | 0.0010 | 0.0685 |
| 547.5 | A | 0.2300 | 0.414 | -0.0002 | 0.0132 |
| 572.3 | A | 0.3248 | 0.725 | 0.0073 | 0.0272 |
| 591.4 | A | 0.1853 | 0.900 | -0.0115 | 0.0124 |
| 596.1 | A | 0.2558 | 0.426 | 0.0007 | 0.0151 |

Together with the electrons' part, the tensor at zero strain is:

```
-0.602   0.165  -1.864
-1.092  -1.882   0.338
-1.155   0.857  -1.137
 0.395   0.347   0.601
-0.552  -0.259  -1.399
 0.457   0.607   0.832
```

So r₂₂ is -0.306 from the electrons plus -1.577 from the ions, or -1.882 pm/V. The bound on d gives an error of 0.014, an error of 0.338 Å² in each atom's Raman slopes 0.346, the tests of the frequencies 0.011 and the error of ε∞ 0.012, which is 0.347 in quadrature. A slow field also strains the crystal, which adds a part that isn't included. The light's frequency is taken as zero.

The error bars are numerical, and rounded up. They leave out the functional's own error, which is usually the larger, and all effects of temperature.
